# A search for the first decomposition for F1-1: Na3Hg2HN6O19

Its self-consistent runs, the preliminary ones and those for corrections included. Energies and band edges depend on the cutoff and k-points, and different programs and functionals share no zero
| Program | Functional | Cutoff (eV) | Cell | Å³/atom | k-points | Energy (eV) | Pressure (GPa) | Largest force (eV/Å) |
| --- | --- | --- | --- | --- | --- | --- | --- | --- |
| VASP | r2scan+rvv10 (spin) | 500 | Hg8N16O48 | 12.807 | 5 | −836.30479 |  | 0.3047 |
| VASP | r2scan+rvv10 | 600 | Hg8N16O48 | 12.171 | 3 | −836.84717 | −0.007 | 0.0285 |
| VASP | r2scan+rvv10 | 600 | Hg8N16O48 | 12.171 | 12 | −836.84722 | −0.130 | 0.0300 |
| VASP | r2scan+rvv10 (spin) | 500 | Na2N2O6 | 12.126 | 10 | −69.59140 |  | 0.1791 |
| VASP | r2scan+rvv10 | 600 | Na2N2O6 | 11.753 | 5 | −69.64188 | 0.066 | 0.0076 |
| VASP | r2scan+rvv10 | 600 | Na2N2O6 | 11.753 | 28 | −69.64215 | −0.051 | 0.0074 |
| VASP | r2scan+rvv10 (spin) | 500 | Hg4H4N4O16 | 12.460 | 8 | −351.86076 |  | 0.2317 |
| VASP | r2scan+rvv10 | 600 | Hg4H4N4O16 | 11.598 | 6 | −352.13452 | 0.015 | 0.0344 |
| VASP | r2scan+rvv10 | 600 | Hg4H4N4O16 | 11.598 | 26 | −352.13470 | −0.122 | 0.0335 |
| VASP | r2scan+rvv10 (spin) | 600 | N1O2 | 650.000 | 1 | −20.46931 | −0.001 | 0.0014 |
| VASP | r2scan+rvv10 (spin) | 600 | N1O2 | 650.000 | 1 | −20.46931 | −0.001 | 0.0011 |
| VASP | r2scan+rvv10 (spin) | 500 | Hg4O4 | 16.745 | 16 | −221.33204 |  | 0.0650 |
| VASP | r2scan+rvv10 | 600 | Hg4O4 | 16.084 | 10 | −221.40338 | 0.040 | 0.0021 |
| VASP | r2scan+rvv10 | 600 | Hg4O4 | 16.084 | 36 | −221.39152 | 0.082 | 0.0040 |
| VASP | r2scan+rvv10 (spin) | 500 | Hg8N4O16 | 15.339 | 6 | −529.36354 |  | 0.2164 |
| VASP | r2scan+rvv10 | 600 | Hg8N4O16 | 14.704 | 6 | −529.59455 | 0.061 | 0.0296 |
| VASP | r2scan+rvv10 | 600 | Hg8N4O16 | 14.704 | 22 | −529.59378 | −0.003 | 0.0310 |
